# Thermal conductivity of the lattice: FrMnCl3, polymorph S19

The DFT runs are in VASP (r²SCAN+rVV10).

The nominal charges in FrMnCl3 are Fr +1, Mn +2 and Cl -1.

Thermal conductivity of the lattice of polymorph S19, from three-phonon and isotope scattering in PET-MAD (phono3py, relaxation times, with the terms between branches)
| T (K) | Mean over directions (W/(m K)) | Share from coherence between branches |
| --- | --- | --- |
| 100 | 0.215 | 48% |
| 200 | 0.199 | 70% |
| 300 | 0.199 | 80% |
| 600 | 0.207 | 90% |
| 900 | 0.215 | 94% |

At 300 K, in W/(m K)
| Mean | Error bar | Along a | Along b | Along c | Mean with 30 nm grains |
| --- | --- | --- | --- | --- | --- |
| 0.20 | ±0.09 | 0.192 | 0.180 | 0.209 | 0.195 |

Sources of the error bar of S19, added in quadrature
| Source | Arithmetic | Change (W/(m K)) |
| --- | --- | --- |
| Mesh, carried on to an endless one | (0.199 − 0.196)/(∛(294/125) − 1) | 0.009 |
| Range of the constants | 0.200 − 0.196 | 0.004 |
| The potential against DFT, in the particle part | 0.040 × (0.71²/0.60^3.5 − 1) | 0.081 |
| The potential against DFT, in the coherence | 0.158 × (1/√0.60 − 1) | 0.046 |

Diffusivity κ/C and effusivity √(κC) of S19, from the mean conductivity and the harmonic heat capacity
| T (K) | κ (W/(m K)) | C (MJ/(m³ K)) | Diffusivity (mm²/s) | Effusivity (W √s/(m² K)) |
| --- | --- | --- | --- | --- |
| 100 | 0.215 | 0.942 | 0.229 | 450 |
| 300 | 0.199 | 1.33 | 0.149 | 510 |
| 600 | 0.207 | 1.40 | 0.148 | 540 |

The modes of S19 at 300 K, with medians weighted by the heat carried as particles
| Median frequency (THz) | Speed (km/s) | Lifetime (ps) | Mean free path (nm) |
| --- | --- | --- | --- |
| 0.8 | 1.08 | 0.90 | 0.91 |

Anharmonicity of S19
| T (K) | Width ÷ frequency, capped at 100%, mean by heat capacity | Heat capacity in overdamped modes | Anharmonic share of the rms force |
| --- | --- | --- | --- |
| 100 | 10.5% | 0.1% | 26% |
| 300 | 23.1% | 4.4% | 32% |
| 600 | 36.9% | 13.4% | 43% |

The potential's forces over r²SCAN+rVV10's (with parallel spins, and U = 1.60 eV on Mn, from the calculation of U), in a shaken cell of S19
| Part | Ratio | Rms miss |
| --- | --- | --- |
| Harmonic | 0.60 | 48% |
| Anharmonic | 0.71 | 34% |

Limits and warnings
The bar is the mean's alone, and covers the mesh and the range of the third-order constants, and the potential's difference from DFT. It doesn't cover the harmonic supercell's size, four-phonon scattering, the shift of frequencies with temperature or defects, which may matter more.
In S19 the modes' widths at 300 K average 23% of their frequencies, counting none as over 100%, and modes wider than their frequency hold 4.4% of the heat capacity. The theory takes the widths to be small, so the value is far rougher than its bar.
For these phonons DFT's structure of S19 was relaxed afresh in PET-MAD, which changed it by −11.4% in volume and up to 0.85 Å in an atom's place. The phonons are those of the result, which can differ from the search's structure too.
The potential has no spins, so magnetic order, its heat capacity and its coupling to the lattice are left out.
In S19 43% of the rms force at 600 K isn't harmonic, so its values at that temperature and above are rough.
For Fr in S19 45% of the rms force isn't harmonic at 300 K, so that element's motion is rough from there.
No separate long-range electric term is added to the phonons, so the splitting of longitudinal from transverse optical modes is missing at Γ and rough near it.
The values are for a perfect crystal, and assume that the phase survives at each temperature.

Potential
The potential here is PET-MAD (pet-mad-s v1.6.0), an open one that learned r²SCAN and covers these elements. It has no spin–orbit coupling, and no bar covers that. Fr is given a mass of 223.02, and the heat and damage of radioactive decay are left out.

Wall time and hardware
The test of anharmonicity, the third-order constants and phono3py's three runs, in PET-MAD, for S19 (20 atoms in the cell): 1,219 s on 60 CPU cores, of which the potential used 32.
Three self-consistent points with forces in r²SCAN+rVV10 (VASP, without symmetry), for S19 (20 atoms in the cell): 46 min on 16 CPU cores.


